# The linear electro-optic effect: K3Na7Li8Si6O3F36, polymorph F1

The nominal charges in K3Na7Li8Si6O3F36 are K +1, Na +1, Li +1, Si +4, O -2 and F -1.

## Ordering F1-1 (P1)

It stands for 87% of the polymorph at 300 K. Its modes are its own, so what follows isn't averaged with other orderings.

The modes are from r²SCAN+rVV10, and the response to a field from r²SCAN, in our DFT code.

A field changes the inverse of ε∞ by r times the field, which is the linear electro-optic effect. In a field too fast for the crystal to change its shape, r has two parts. The electrons' is −4d/n⁴ along a principal axis, from the second-harmonic tensor d that was calculated with the piezoelectricity. In pm/V, with the light's pairs xx, yy, zz, yz, xz and xy as rows and the field along x, y and z as columns, it is:

```
-0.050  -0.004   0.028
-0.002  -0.012  -0.004
 0.026  -0.006   0.006
-0.017  -0.004  -0.006
 0.028  -0.017   0.026
-0.004  -0.002  -0.017
```

The ions' part comes from modes that both carry a dipole p and have a Raman tensor R. A field E moves the mode by p·E/ω², which changes ε∞ by 4πR/V times that. The dipoles and tensors are those calculated for the infrared and Raman spectra. Each mode gives the following to r₁₁, the largest entry of the whole, and to its own largest entry, in pm/V:

| cm⁻¹ | Symmetry | Size of p (e/√amu) | Size of R (Å²/√amu) | To r₁₁ | Its largest |
| --- | --- | --- | --- | --- | --- |
| 48.6 | A | 0.1206 | 0.025 | -0.0113 | 0.1007 |
| 51.2 | A | 0.1295 | 0.040 | 0.0720 | 0.0882 |
| 54.5 | A | 0.0934 | 0.017 | 0.0085 | 0.0334 |
| 57.4 | A | 0.0401 | 0.035 | 0.0073 | 0.0253 |
| 60.9 | A | 0.1293 | 0.024 | 0.0397 | 0.0485 |
| 65.1 | A | 0.1533 | 0.029 | 0.0249 | 0.0592 |
| 72.6 | A | 0.1301 | 0.054 | -0.0697 | 0.0948 |
| 74.3 | A | 0.0838 | 0.043 | 0.0003 | 0.0503 |
| 76.5 | A | 0.1838 | 0.041 | -0.0101 | 0.0659 |
| 78.5 | A | 0.0669 | 0.033 | -0.0015 | 0.0239 |
| 82.3 | A | 0.1489 | 0.019 | 0.0061 | 0.0247 |
| 83.8 | A | 0.1602 | 0.049 | -0.0183 | 0.0809 |
| 86.7 | A | 0.0661 | 0.044 | 0.0183 | 0.0224 |
| 92.3 | A | 0.1012 | 0.043 | -0.0116 | 0.0238 |
| 93.6 | A | 0.0524 | 0.068 | -0.0088 | 0.0231 |
| 97.9 | A | 0.1299 | 0.034 | -0.0070 | 0.0345 |
| 100.8 | A | 0.2172 | 0.053 | 0.0502 | 0.0763 |
| 102.1 | A | 0.1767 | 0.052 | -0.0283 | 0.0782 |
| 103.4 | A | 0.1818 | 0.063 | -0.0093 | 0.0771 |
| 105.1 | A | 0.0943 | 0.067 | -0.0254 | 0.0328 |
| 106.9 | A | 0.0996 | 0.082 | 0.0202 | 0.0736 |
| 111.8 | A | 0.0740 | 0.041 | -0.0108 | 0.0111 |
| 112.8 | A | 0.1778 | 0.044 | 0.0075 | 0.0519 |
| 116.3 | A | 0.0423 | 0.048 | -0.0006 | 0.0123 |
| 120.5 | A | 0.2811 | 0.042 | -0.0391 | 0.0759 |
| 121.1 | A | 0.1170 | 0.042 | -0.0088 | 0.0188 |
| 125.1 | A | 0.2157 | 0.039 | -0.0333 | 0.0509 |
| 127.1 | A | 0.0759 | 0.026 | 0.0051 | 0.0064 |
| 127.8 | A | 0.0861 | 0.036 | -0.0037 | 0.0118 |
| 131.5 | A | 0.1459 | 0.049 | 0.0066 | 0.0361 |
| 133.0 | A | 0.1207 | 0.051 | -0.0037 | 0.0294 |
| 135.0 | A | 0.1724 | 0.036 | -0.0023 | 0.0222 |
| 140.1 | A | 0.1230 | 0.049 | 0.0062 | 0.0132 |
| 143.8 | A | 0.1003 | 0.069 | 0.0005 | 0.0378 |
| 145.1 | A | 0.2388 | 0.077 | -0.0629 | 0.0629 |
| 147.8 | A | 0.1692 | 0.108 | -0.0330 | 0.0550 |
| 149.4 | A | 0.1448 | 0.082 | 0.0514 | 0.0514 |
| 152.6 | A | 0.1667 | 0.040 | -0.0130 | 0.0163 |
| 154.3 | A | 0.1487 | 0.047 | 0.0094 | 0.0244 |
| 158.9 | A | 0.2383 | 0.082 | 0.0046 | 0.0568 |
| 160.3 | A | 0.1908 | 0.068 | -0.0036 | 0.0568 |
| 163.0 | A | 0.1858 | 0.057 | -0.0040 | 0.0340 |
| 166.0 | A | 0.3501 | 0.050 | -0.0160 | 0.0334 |
| 167.3 | A | 0.1303 | 0.033 | 0.0021 | 0.0109 |
| 171.4 | A | 0.1716 | 0.041 | 0.0022 | 0.0145 |
| 174.8 | A | 0.1736 | 0.044 | 0.0108 | 0.0197 |
| 177.5 | A | 0.1889 | 0.046 | -0.0057 | 0.0140 |
| 181.9 | A | 0.1213 | 0.100 | -0.0011 | 0.0324 |
| 183.4 | A | 0.2654 | 0.050 | -0.0016 | 0.0270 |
| 187.6 | A | 0.1677 | 0.080 | 0.0196 | 0.0206 |
| 190.5 | A | 0.2420 | 0.064 | 0.0115 | 0.0168 |
| 194.2 | A | 0.3032 | 0.071 | 0.0005 | 0.0293 |
| 197.9 | A | 0.2467 | 0.072 | 0.0004 | 0.0378 |
| 201.0 | A | 0.0877 | 0.069 | -0.0011 | 0.0086 |
| 202.0 | A | 0.2121 | 0.046 | 0.0031 | 0.0137 |
| 203.3 | A | 0.0924 | 0.087 | 0.0026 | 0.0081 |
| 207.5 | A | 0.1746 | 0.123 | -0.0192 | 0.0378 |
| 211.1 | A | 0.0755 | 0.078 | 0.0001 | 0.0079 |
| 213.0 | A | 0.0686 | 0.080 | -0.0060 | 0.0084 |
| 214.0 | A | 0.2206 | 0.103 | -0.0042 | 0.0442 |
| 217.4 | A | 0.2516 | 0.107 | -0.0478 | 0.0485 |
| 218.7 | A | 0.1357 | 0.094 | -0.0048 | 0.0149 |
| 223.7 | A | 0.1680 | 0.041 | -0.0011 | 0.0083 |
| 224.3 | A | 0.1972 | 0.084 | 0.0000 | 0.0218 |
| 228.1 | A | 0.2214 | 0.143 | 0.0384 | 0.0501 |
| 233.4 | A | 0.1174 | 0.129 | -0.0003 | 0.0246 |
| 235.1 | A | 0.1778 | 0.100 | 0.0055 | 0.0241 |
| 237.5 | A | 0.2638 | 0.103 | 0.0002 | 0.0360 |
| 238.8 | A | 0.1022 | 0.197 | -0.0284 | 0.0284 |
| 245.3 | A | 0.0529 | 0.147 | 0.0065 | 0.0065 |
| 249.0 | A | 0.1496 | 0.227 | 0.0038 | 0.0408 |
| 251.1 | A | 0.1909 | 0.074 | -0.0080 | 0.0141 |
| 255.5 | A | 0.1350 | 0.037 | 0.0005 | 0.0067 |
| 261.6 | A | 0.0694 | 0.258 | -0.0063 | 0.0206 |
| 263.1 | A | 0.2385 | 0.091 | -0.0171 | 0.0254 |
| 270.5 | A | 0.0786 | 0.118 | 0.0044 | 0.0132 |
| 272.7 | A | 0.1561 | 0.070 | -0.0046 | 0.0077 |
| 276.0 | A | 0.3361 | 0.064 | -0.0002 | 0.0204 |
| 279.2 | A | 0.1769 | 0.028 | 0.0003 | 0.0052 |
| 285.4 | A | 0.1055 | 0.129 | -0.0043 | 0.0177 |
| 287.2 | A | 0.1232 | 0.121 | -0.0158 | 0.0158 |
| 291.3 | A | 0.1544 | 0.139 | -0.0090 | 0.0264 |
| 295.7 | A | 0.2185 | 0.129 | -0.0182 | 0.0272 |
| 297.6 | A | 0.1929 | 0.121 | 0.0050 | 0.0245 |
| 299.1 | A | 0.0916 | 0.072 | 0.0011 | 0.0084 |
| 301.8 | A | 0.1658 | 0.061 | 0.0015 | 0.0077 |
| 303.7 | A | 0.2599 | 0.070 | 0.0045 | 0.0091 |
| 308.0 | A | 0.3451 | 0.098 | -0.0134 | 0.0157 |
| 313.1 | A | 0.1445 | 0.122 | 0.0008 | 0.0084 |
| 317.8 | A | 0.1837 | 0.086 | 0.0005 | 0.0085 |
| 320.4 | A | 0.2714 | 0.136 | 0.0197 | 0.0197 |
| 328.2 | A | 0.3121 | 0.090 | 0.0000 | 0.0155 |
| 332.6 | A | 0.2967 | 0.095 | 0.0117 | 0.0199 |
| 337.0 | A | 0.1971 | 0.150 | -0.0074 | 0.0154 |
| 344.4 | A | 0.4669 | 0.160 | -0.0055 | 0.0346 |
| 347.6 | A | 0.1732 | 0.207 | -0.0210 | 0.0228 |
| 351.4 | A | 0.1702 | 0.207 | 0.0040 | 0.0207 |
| 353.9 | A | 0.3108 | 0.239 | 0.0124 | 0.0502 |
| 357.9 | A | 0.0971 | 0.125 | -0.0002 | 0.0063 |
| 361.3 | A | 0.1292 | 0.110 | -0.0053 | 0.0072 |
| 362.6 | A | 0.2892 | 0.198 | 0.0069 | 0.0227 |
| 366.9 | A | 0.3156 | 0.243 | 0.0302 | 0.0464 |
| 369.5 | A | 0.2351 | 0.133 | 0.0117 | 0.0117 |
| 372.0 | A | 0.2707 | 0.183 | 0.0032 | 0.0336 |
| 374.5 | A | 0.2380 | 0.140 | 0.0044 | 0.0198 |
| 377.5 | A | 0.1940 | 0.109 | -0.0041 | 0.0118 |
| 383.4 | A | 0.1901 | 0.134 | 0.0013 | 0.0078 |
| 387.1 | A | 0.1812 | 0.252 | -0.0055 | 0.0161 |
| 388.4 | A | 0.3101 | 0.157 | 0.0113 | 0.0187 |
| 395.6 | A | 0.3296 | 0.168 | 0.0010 | 0.0234 |
| 396.9 | A | 0.3003 | 0.141 | -0.0103 | 0.0146 |
| 404.5 | A | 0.1997 | 0.194 | 0.0028 | 0.0092 |
| 409.0 | A | 0.3273 | 0.222 | -0.0034 | 0.0312 |
| 416.0 | A | 0.3994 | 0.086 | -0.0059 | 0.0131 |
| 422.5 | A | 0.3233 | 0.090 | 0.0052 | 0.0074 |
| 428.4 | A | 0.5719 | 0.090 | 0.0000 | 0.0215 |
| 435.3 | A | 0.2139 | 0.211 | -0.0004 | 0.0273 |
| 438.9 | A | 0.3408 | 0.197 | -0.0030 | 0.0246 |
| 440.4 | A | 0.3280 | 0.088 | 0.0017 | 0.0090 |
| 443.6 | A | 0.3206 | 0.102 | -0.0010 | 0.0137 |
| 448.4 | A | 0.2213 | 0.128 | 0.0048 | 0.0075 |
| 449.1 | A | 0.2846 | 0.052 | -0.0010 | 0.0040 |
| 450.4 | A | 0.1956 | 0.226 | -0.0056 | 0.0097 |
| 451.9 | A | 0.2109 | 0.214 | 0.0017 | 0.0138 |
| 454.9 | A | 0.3920 | 0.248 | 0.0000 | 0.0309 |
| 456.6 | A | 0.1392 | 0.152 | 0.0036 | 0.0040 |
| 458.1 | A | 0.1049 | 0.201 | -0.0008 | 0.0069 |
| 461.3 | A | 0.3028 | 0.120 | 0.0019 | 0.0106 |
| 462.3 | A | 0.2098 | 0.154 | -0.0009 | 0.0093 |
| 465.8 | A | 0.2016 | 0.273 | -0.0009 | 0.0165 |
| 468.5 | A | 0.1858 | 0.119 | -0.0005 | 0.0082 |
| 472.1 | A | 0.1139 | 0.072 | 0.0002 | 0.0018 |
| 474.4 | A | 0.1972 | 0.267 | -0.0081 | 0.0112 |
| 479.1 | A | 0.3209 | 0.187 | -0.0077 | 0.0141 |
| 482.5 | A | 0.4046 | 0.096 | -0.0014 | 0.0099 |
| 483.2 | A | 0.4835 | 0.112 | 0.0056 | 0.0126 |
| 484.5 | A | 0.1716 | 0.170 | 0.0006 | 0.0103 |
| 487.2 | A | 0.3527 | 0.192 | -0.0055 | 0.0198 |
| 489.2 | A | 0.3621 | 0.166 | 0.0010 | 0.0183 |
| 493.0 | A | 0.6570 | 0.080 | 0.0037 | 0.0135 |
| 493.5 | A | 0.4718 | 0.089 | 0.0185 | 0.0185 |
| 498.0 | A | 0.4744 | 0.239 | -0.0029 | 0.0429 |
| 500.6 | A | 0.6922 | 0.240 | 0.0050 | 0.0564 |
| 502.9 | A | 0.1473 | 0.154 | 0.0001 | 0.0057 |
| 504.6 | A | 0.3047 | 0.247 | -0.0012 | 0.0290 |
| 508.2 | A | 0.4539 | 0.133 | 0.0029 | 0.0227 |
| 515.2 | A | 0.3293 | 0.114 | 0.0003 | 0.0091 |
| 520.9 | A | 0.4067 | 0.113 | -0.0020 | 0.0096 |
| 523.4 | A | 0.3312 | 0.134 | 0.0006 | 0.0133 |
| 528.9 | A | 0.3776 | 0.105 | 0.0042 | 0.0083 |
| 532.8 | A | 0.0971 | 0.083 | -0.0019 | 0.0019 |
| 534.7 | A | 0.4178 | 0.126 | -0.0019 | 0.0153 |
| 542.2 | A | 0.1823 | 0.076 | 0.0005 | 0.0025 |
| 547.5 | A | 0.3057 | 0.108 | -0.0101 | 0.0101 |
| 549.5 | A | 0.4348 | 0.102 | -0.0023 | 0.0107 |
| 560.6 | A | 0.4376 | 0.099 | 0.0019 | 0.0097 |
| 563.7 | A | 0.2609 | 0.279 | 0.0012 | 0.0177 |
| 569.4 | A | 0.5434 | 0.117 | 0.0078 | 0.0098 |
| 591.9 | A | 0.2760 | 0.490 | -0.0134 | 0.0237 |
| 602.2 | A | 0.0569 | 0.701 | -0.0025 | 0.0077 |
| 605.4 | A | 0.2305 | 0.753 | -0.0139 | 0.0289 |
| 612.8 | A | 0.1950 | 1.471 | -0.0041 | 0.0598 |
| 616.4 | A | 0.3592 | 0.563 | 0.0363 | 0.0446 |
| 620.0 | A | 0.5505 | 0.240 | -0.0318 | 0.0318 |
| 623.0 | A | 0.5207 | 0.135 | -0.0089 | 0.0111 |
| 626.8 | A | 0.3730 | 0.278 | -0.0061 | 0.0158 |
| 635.8 | A | 0.5458 | 0.233 | -0.0200 | 0.0200 |
| 641.5 | A | 0.4680 | 0.202 | 0.0006 | 0.0198 |
| 661.3 | A | 0.6560 | 0.168 | 0.0073 | 0.0212 |
| 675.1 | A | 0.9431 | 0.113 | -0.0014 | 0.0160 |
| 683.7 | A | 0.8165 | 0.157 | -0.0001 | 0.0189 |
| 684.2 | A | 0.6657 | 0.111 | 0.0001 | 0.0122 |
| 696.7 | A | 0.9231 | 0.238 | 0.0199 | 0.0253 |
| 704.7 | A | 0.8885 | 0.344 | 0.0056 | 0.0318 |
| 711.6 | A | 0.7060 | 0.110 | 0.0065 | 0.0087 |
| 712.8 | A | 0.8980 | 0.100 | 0.0014 | 0.0142 |
| 730.3 | A | 0.3757 | 0.082 | -0.0011 | 0.0039 |
| 736.2 | A | 0.2091 | 0.127 | 0.0025 | 0.0037 |
| 753.1 | A | 0.3298 | 0.088 | 0.0014 | 0.0019 |
| 754.2 | A | 0.3598 | 0.178 | -0.0007 | 0.0121 |
| 762.1 | A | 0.2544 | 0.346 | -0.0014 | 0.0131 |
| 771.5 | A | 0.1080 | 0.448 | 0.0010 | 0.0061 |
| 801.9 | A | 0.2517 | 0.229 | -0.0027 | 0.0065 |
| 949.5 | A | 0.8088 | 0.120 | 0.0053 | 0.0069 |
| 989.3 | A | 0.8931 | 0.113 | 0.0000 | 0.0054 |
| 1008.1 | A | 0.7843 | 0.117 | -0.0059 | 0.0059 |

Together with the electrons' part, the tensor at zero strain is:

```
-0.200  -0.171   0.038
-0.178  -0.146  -0.087
-0.003  -0.066  -0.068
-0.177  -0.082   0.053
-0.072   0.052   0.150
-0.038  -0.119  -0.128
```

So r₁₁ is -0.050 from the electrons plus -0.150 from the ions, or -0.200 pm/V. The estimate for d gives an error under 0.001, an error of 0.00417 Å² in each atom's Raman slopes 0.010, the tests of the frequencies 0.004 and the error of ε∞ 0.001, which is 0.011 in quadrature. A slow field also strains the crystal, which adds a part that isn't included. The light's frequency is taken as zero.

The error bars are numerical, and rounded up. They leave out the functional's own error, which is usually the larger, and all effects of temperature.

## Ordering F1-6 (P1)

It stands for 13% of the polymorph at 300 K. Its modes are its own, so what follows isn't averaged with other orderings.

The modes are from r²SCAN+rVV10, and the response to a field from r²SCAN, in our DFT code.

A field changes the inverse of ε∞ by r times the field, which is the linear electro-optic effect. In a field too fast for the crystal to change its shape, r has two parts. The electrons' is −4d/n⁴ along a principal axis, from the second-harmonic tensor d that was calculated with the piezoelectricity. In pm/V, with the light's pairs xx, yy, zz, yz, xz and xy as rows and the field along x, y and z as columns, it is:

```
-0.050  -0.007   0.029
 0.001  -0.005   0.004
 0.041  -0.013   0.025
-0.018   0.004  -0.013
 0.029  -0.018   0.041
-0.007   0.001  -0.018
```

The ions' part comes from modes that both carry a dipole p and have a Raman tensor R. A field E moves the mode by p·E/ω², which changes ε∞ by 4πR/V times that. The dipoles and tensors are those calculated for the infrared and Raman spectra. Each mode gives the following to r₁₁, the largest entry of the whole, and to its own largest entry, in pm/V:

| cm⁻¹ | Symmetry | Size of p (e/√amu) | Size of R (Å²/√amu) | To r₁₁ | Its largest |
| --- | --- | --- | --- | --- | --- |
| 51.1 | A | 0.0737 | 0.032 | 0.0008 | 0.0513 |
| 54.9 | A | 0.0598 | 0.016 | 0.0038 | 0.0162 |
| 58.4 | A | 0.1601 | 0.024 | 0.0802 | 0.0802 |
| 60.0 | A | 0.0628 | 0.026 | -0.0227 | 0.0269 |
| 65.7 | A | 0.1785 | 0.060 | -0.1603 | 0.1976 |
| 70.0 | A | 0.2148 | 0.055 | -0.0029 | 0.1158 |
| 74.3 | A | 0.1031 | 0.024 | 0.0114 | 0.0225 |
| 76.4 | A | 0.0730 | 0.052 | -0.0047 | 0.0478 |
| 82.7 | A | 0.0302 | 0.038 | -0.0008 | 0.0107 |
| 85.0 | A | 0.0996 | 0.030 | 0.0005 | 0.0228 |
| 87.3 | A | 0.0989 | 0.081 | -0.0340 | 0.0776 |
| 87.6 | A | 0.1828 | 0.031 | 0.0024 | 0.0527 |
| 91.0 | A | 0.0983 | 0.030 | -0.0350 | 0.0350 |
| 94.1 | A | 0.0916 | 0.040 | -0.0017 | 0.0296 |
| 96.0 | A | 0.0898 | 0.047 | 0.0019 | 0.0241 |
| 101.2 | A | 0.0843 | 0.060 | 0.0015 | 0.0462 |
| 104.4 | A | 0.1007 | 0.041 | -0.0024 | 0.0274 |
| 105.5 | A | 0.1787 | 0.021 | 0.0008 | 0.0239 |
| 107.9 | A | 0.1263 | 0.049 | 0.0126 | 0.0455 |
| 109.3 | A | 0.1772 | 0.026 | 0.0000 | 0.0198 |
| 114.5 | A | 0.0489 | 0.060 | -0.0071 | 0.0143 |
| 116.1 | A | 0.2075 | 0.069 | 0.0098 | 0.0826 |
| 117.0 | A | 0.0693 | 0.033 | -0.0070 | 0.0071 |
| 119.5 | A | 0.1482 | 0.072 | 0.0387 | 0.0450 |
| 121.2 | A | 0.1186 | 0.050 | -0.0035 | 0.0347 |
| 125.4 | A | 0.2164 | 0.042 | -0.0188 | 0.0314 |
| 128.0 | A | 0.1520 | 0.054 | -0.0231 | 0.0349 |
| 129.6 | A | 0.0621 | 0.031 | -0.0008 | 0.0082 |
| 130.6 | A | 0.0561 | 0.055 | 0.0068 | 0.0184 |
| 133.5 | A | 0.1559 | 0.025 | -0.0020 | 0.0173 |
| 137.0 | A | 0.0930 | 0.048 | -0.0036 | 0.0138 |
| 140.1 | A | 0.1758 | 0.040 | 0.0151 | 0.0185 |
| 141.0 | A | 0.1234 | 0.064 | 0.0048 | 0.0451 |
| 143.9 | A | 0.1858 | 0.063 | 0.0015 | 0.0526 |
| 145.8 | A | 0.1412 | 0.042 | -0.0003 | 0.0197 |
| 151.2 | A | 0.2513 | 0.049 | -0.0573 | 0.0573 |
| 152.0 | A | 0.2418 | 0.049 | -0.0172 | 0.0349 |
| 155.9 | A | 0.1143 | 0.054 | 0.0158 | 0.0158 |
| 156.9 | A | 0.2002 | 0.063 | -0.0074 | 0.0455 |
| 159.7 | A | 0.1138 | 0.071 | 0.0055 | 0.0267 |
| 164.4 | A | 0.2291 | 0.056 | -0.0039 | 0.0337 |
| 165.3 | A | 0.1658 | 0.047 | 0.0000 | 0.0230 |
| 168.1 | A | 0.3161 | 0.077 | -0.0141 | 0.0453 |
| 170.3 | A | 0.1139 | 0.055 | 0.0021 | 0.0191 |
| 174.9 | A | 0.2112 | 0.076 | 0.0243 | 0.0366 |
| 176.6 | A | 0.2129 | 0.051 | -0.0251 | 0.0291 |
| 180.0 | A | 0.2477 | 0.059 | -0.0422 | 0.0422 |
| 184.1 | A | 0.2404 | 0.064 | -0.0124 | 0.0235 |
| 186.7 | A | 0.1285 | 0.102 | -0.0064 | 0.0240 |
| 189.0 | A | 0.0988 | 0.114 | 0.0044 | 0.0231 |
| 191.3 | A | 0.1434 | 0.078 | 0.0132 | 0.0228 |
| 195.1 | A | 0.2959 | 0.116 | 0.0830 | 0.0830 |
| 199.5 | A | 0.0877 | 0.054 | -0.0030 | 0.0071 |
| 203.5 | A | 0.1307 | 0.093 | 0.0018 | 0.0167 |
| 205.3 | A | 0.1565 | 0.107 | 0.0028 | 0.0277 |
| 207.8 | A | 0.2125 | 0.091 | 0.0036 | 0.0266 |
| 211.3 | A | 0.1507 | 0.090 | -0.0083 | 0.0199 |
| 214.9 | A | 0.1202 | 0.061 | 0.0000 | 0.0127 |
| 217.1 | A | 0.1364 | 0.069 | 0.0000 | 0.0117 |
| 219.6 | A | 0.1396 | 0.086 | 0.0022 | 0.0113 |
| 222.1 | A | 0.1437 | 0.104 | 0.0065 | 0.0176 |
| 225.7 | A | 0.1786 | 0.114 | -0.0118 | 0.0318 |
| 228.9 | A | 0.2044 | 0.078 | -0.0072 | 0.0279 |
| 229.5 | A | 0.2053 | 0.055 | 0.0061 | 0.0094 |
| 232.3 | A | 0.2843 | 0.032 | -0.0005 | 0.0134 |
| 236.9 | A | 0.3131 | 0.106 | 0.0115 | 0.0618 |
| 237.5 | A | 0.2687 | 0.193 | -0.0244 | 0.0782 |
| 239.9 | A | 0.1889 | 0.182 | 0.0118 | 0.0496 |
| 242.6 | A | 0.1778 | 0.129 | 0.0001 | 0.0349 |
| 246.5 | A | 0.2173 | 0.162 | -0.0465 | 0.0465 |
| 251.5 | A | 0.1674 | 0.061 | -0.0002 | 0.0115 |
| 252.3 | A | 0.1613 | 0.139 | -0.0075 | 0.0272 |
| 255.5 | A | 0.1566 | 0.112 | -0.0242 | 0.0242 |
| 260.4 | A | 0.0231 | 0.077 | 0.0013 | 0.0023 |
| 265.5 | A | 0.2051 | 0.190 | 0.0192 | 0.0358 |
| 271.0 | A | 0.1568 | 0.057 | -0.0053 | 0.0087 |
| 274.5 | A | 0.2486 | 0.073 | -0.0117 | 0.0121 |
| 278.8 | A | 0.3235 | 0.182 | -0.0188 | 0.0841 |
| 284.2 | A | 0.0855 | 0.140 | -0.0017 | 0.0094 |
| 288.5 | A | 0.1753 | 0.060 | 0.0023 | 0.0080 |
| 290.9 | A | 0.0659 | 0.051 | 0.0015 | 0.0023 |
| 292.3 | A | 0.1413 | 0.061 | 0.0003 | 0.0073 |
| 295.9 | A | 0.2415 | 0.084 | 0.0133 | 0.0178 |
| 298.5 | A | 0.0769 | 0.093 | 0.0022 | 0.0058 |
| 302.3 | A | 0.0959 | 0.110 | -0.0110 | 0.0110 |
| 303.3 | A | 0.1384 | 0.240 | -0.0038 | 0.0301 |
| 307.2 | A | 0.0787 | 0.120 | -0.0030 | 0.0060 |
| 308.7 | A | 0.1574 | 0.151 | -0.0214 | 0.0214 |
| 315.4 | A | 0.2379 | 0.111 | -0.0085 | 0.0183 |
| 319.9 | A | 0.1255 | 0.074 | 0.0061 | 0.0061 |
| 321.4 | A | 0.2372 | 0.107 | 0.0022 | 0.0127 |
| 323.0 | A | 0.3257 | 0.071 | 0.0029 | 0.0224 |
| 326.6 | A | 0.1715 | 0.081 | -0.0033 | 0.0091 |
| 340.7 | A | 0.5876 | 0.086 | 0.0012 | 0.0467 |
| 342.1 | A | 0.2278 | 0.178 | 0.0008 | 0.0214 |
| 348.2 | A | 0.2151 | 0.125 | -0.0177 | 0.0177 |
| 353.3 | A | 0.1848 | 0.196 | 0.0052 | 0.0234 |
| 354.2 | A | 0.2204 | 0.153 | -0.0009 | 0.0147 |
| 356.1 | A | 0.1978 | 0.152 | -0.0042 | 0.0187 |
| 358.8 | A | 0.3827 | 0.110 | -0.0043 | 0.0218 |
| 360.0 | A | 0.2086 | 0.185 | 0.0046 | 0.0145 |
| 364.1 | A | 0.1719 | 0.281 | 0.0307 | 0.0307 |
| 368.7 | A | 0.2341 | 0.185 | -0.0105 | 0.0268 |
| 371.3 | A | 0.2418 | 0.195 | -0.0051 | 0.0241 |
| 375.1 | A | 0.3342 | 0.153 | 0.0056 | 0.0200 |
| 377.7 | A | 0.1641 | 0.116 | -0.0012 | 0.0080 |
| 380.7 | A | 0.1234 | 0.168 | 0.0026 | 0.0121 |
| 388.0 | A | 0.1694 | 0.237 | 0.0124 | 0.0163 |
| 388.7 | A | 0.2308 | 0.112 | -0.0011 | 0.0087 |
| 391.6 | A | 0.5091 | 0.162 | -0.0073 | 0.0234 |
| 397.4 | A | 0.4240 | 0.086 | 0.0015 | 0.0128 |
| 398.9 | A | 0.1356 | 0.213 | -0.0008 | 0.0135 |
| 402.6 | A | 0.1945 | 0.181 | 0.0003 | 0.0165 |
| 408.8 | A | 0.2861 | 0.139 | -0.0008 | 0.0122 |
| 409.7 | A | 0.3789 | 0.166 | -0.0070 | 0.0219 |
| 420.0 | A | 0.5616 | 0.067 | -0.0096 | 0.0181 |
| 428.3 | A | 0.5781 | 0.116 | -0.0019 | 0.0252 |
| 432.0 | A | 0.3970 | 0.183 | -0.0009 | 0.0277 |
| 439.8 | A | 0.1725 | 0.084 | 0.0021 | 0.0055 |
| 440.8 | A | 0.2474 | 0.218 | 0.0003 | 0.0144 |
| 444.3 | A | 0.1503 | 0.140 | 0.0025 | 0.0068 |
| 444.7 | A | 0.3570 | 0.155 | -0.0020 | 0.0161 |
| 448.1 | A | 0.1025 | 0.222 | 0.0006 | 0.0073 |
| 450.2 | A | 0.1858 | 0.292 | 0.0004 | 0.0200 |
| 450.6 | A | 0.4189 | 0.168 | 0.0019 | 0.0366 |
| 453.0 | A | 0.2884 | 0.140 | 0.0008 | 0.0122 |
| 456.2 | A | 0.1756 | 0.254 | 0.0024 | 0.0122 |
| 459.8 | A | 0.1463 | 0.123 | 0.0004 | 0.0062 |
| 460.2 | A | 0.3920 | 0.172 | 0.0049 | 0.0154 |
| 462.6 | A | 0.1759 | 0.152 | 0.0030 | 0.0061 |
| 466.4 | A | 0.4209 | 0.190 | -0.0052 | 0.0191 |
| 467.9 | A | 0.2611 | 0.167 | -0.0022 | 0.0145 |
| 470.0 | A | 0.1306 | 0.166 | 0.0002 | 0.0073 |
| 471.7 | A | 0.2577 | 0.075 | 0.0013 | 0.0063 |
| 475.9 | A | 0.2110 | 0.129 | -0.0017 | 0.0082 |
| 479.0 | A | 0.2438 | 0.207 | -0.0124 | 0.0124 |
| 481.3 | A | 0.3525 | 0.224 | 0.0294 | 0.0294 |
| 482.9 | A | 0.5397 | 0.123 | 0.0072 | 0.0170 |
| 484.9 | A | 0.0786 | 0.167 | -0.0004 | 0.0042 |
| 485.5 | A | 0.3167 | 0.186 | -0.0014 | 0.0241 |
| 489.9 | A | 0.6049 | 0.170 | 0.0159 | 0.0185 |
| 495.2 | A | 0.4953 | 0.142 | 0.0073 | 0.0243 |
| 495.6 | A | 0.3724 | 0.070 | -0.0069 | 0.0085 |
| 503.1 | A | 0.4457 | 0.189 | -0.0074 | 0.0330 |
| 505.2 | A | 0.3493 | 0.159 | -0.0048 | 0.0135 |
| 505.7 | A | 0.3981 | 0.203 | -0.0039 | 0.0170 |
| 512.4 | A | 0.2861 | 0.090 | 0.0021 | 0.0066 |
| 518.2 | A | 0.3588 | 0.174 | 0.0113 | 0.0167 |
| 520.2 | A | 0.2442 | 0.095 | 0.0005 | 0.0059 |
| 526.2 | A | 0.5351 | 0.090 | -0.0033 | 0.0136 |
| 529.3 | A | 0.1839 | 0.138 | -0.0028 | 0.0036 |
| 530.5 | A | 0.4810 | 0.122 | -0.0100 | 0.0132 |
| 535.9 | A | 0.2658 | 0.081 | -0.0011 | 0.0060 |
| 538.7 | A | 0.2688 | 0.074 | 0.0007 | 0.0044 |
| 546.4 | A | 0.3651 | 0.063 | 0.0029 | 0.0050 |
| 547.3 | A | 0.1623 | 0.133 | -0.0013 | 0.0053 |
| 552.8 | A | 0.4661 | 0.126 | 0.0102 | 0.0137 |
| 563.3 | A | 0.4425 | 0.244 | -0.0078 | 0.0244 |
| 580.0 | A | 0.3480 | 0.146 | 0.0088 | 0.0124 |
| 587.9 | A | 0.2100 | 0.186 | -0.0048 | 0.0059 |
| 604.7 | A | 0.4343 | 0.217 | -0.0145 | 0.0153 |
| 606.9 | A | 0.2646 | 1.649 | -0.0079 | 0.0785 |
| 608.7 | A | 0.3700 | 0.112 | -0.0069 | 0.0069 |
| 613.3 | A | 0.0844 | 0.602 | -0.0055 | 0.0076 |
| 615.4 | A | 0.4954 | 0.496 | 0.0343 | 0.0433 |
| 623.9 | A | 0.5518 | 0.643 | -0.0659 | 0.0659 |
| 633.5 | A | 0.2412 | 0.084 | -0.0008 | 0.0035 |
| 636.4 | A | 0.3871 | 0.521 | 0.0222 | 0.0287 |
| 667.1 | A | 0.7109 | 0.066 | -0.0026 | 0.0076 |
| 675.4 | A | 1.3342 | 0.224 | 0.0183 | 0.0395 |
| 680.9 | A | 0.9873 | 0.144 | 0.0021 | 0.0160 |
| 687.3 | A | 0.2648 | 0.145 | 0.0026 | 0.0043 |
| 693.8 | A | 0.6485 | 0.167 | 0.0004 | 0.0121 |
| 702.5 | A | 0.7565 | 0.162 | 0.0092 | 0.0163 |
| 704.1 | A | 0.5586 | 0.153 | 0.0017 | 0.0136 |
| 716.4 | A | 0.5419 | 0.091 | 0.0021 | 0.0041 |
| 719.6 | A | 0.8722 | 0.082 | 0.0001 | 0.0113 |
| 732.1 | A | 0.3877 | 0.107 | -0.0028 | 0.0048 |
| 742.2 | A | 0.3470 | 0.229 | -0.0020 | 0.0096 |
| 754.9 | A | 0.2768 | 0.204 | -0.0031 | 0.0086 |
| 763.7 | A | 0.2865 | 0.238 | -0.0031 | 0.0106 |
| 778.6 | A | 0.2637 | 0.377 | 0.0029 | 0.0120 |
| 805.0 | A | 0.0796 | 0.292 | -0.0025 | 0.0026 |
| 934.2 | A | 0.7944 | 0.127 | 0.0048 | 0.0076 |
| 965.9 | A | 0.8318 | 0.112 | 0.0027 | 0.0048 |
| 1057.1 | A | 0.8651 | 0.104 | -0.0016 | 0.0042 |

Together with the electrons' part, the tensor at zero strain is:

```
-0.336  -0.271   0.111
-0.214  -0.142  -0.148
 0.100  -0.178   0.067
-0.105  -0.085  -0.072
 0.019   0.036   0.230
-0.143  -0.096  -0.171
```

So r₁₁ is -0.050 from the electrons plus -0.287 from the ions, or -0.336 pm/V. The estimate for d gives an error under 0.001, an error of 0.0281 Å² in each atom's Raman slopes 0.059, the tests of the frequencies 0.003 and the error of ε∞ 0.002, which is 0.059 in quadrature. A slow field also strains the crystal, which adds a part that isn't included. The light's frequency is taken as zero.

The error bars are numerical, and rounded up. They leave out the functional's own error, which is usually the larger, and all effects of temperature.
